# A swap for S2: Co12PbO19

Its self-consistent runs, the preliminary ones and those for corrections included. Energies and band edges depend on the cutoff and k-points, and different programs and functionals share no zero
| Program | Functional | Cutoff (eV) | Cell | Å³/atom | k-points | Energy (eV) | Pressure (GPa) | Largest force (eV/Å) |
| --- | --- | --- | --- | --- | --- | --- | --- | --- |
| Our DFT code | r2scan+rvv10 (spin) | 500 | Pb1Co12O19 | 9.512 | 7 | −84275.61286 | −0.497 | 0.1315 |
| Our DFT code | r2scan+rvv10 (spin) | 500 | Pb1Co12O19 | 9.505 | 28 | −84275.62087 | −0.002 | 0.0047 |
| Our DFT code | r2scan+rvv10 (spin) | 500 | Pb1Co12O19 | 9.505 | 44 | −84275.62038 | −0.001 | 0.0204 |
| Our DFT code | r2scan+rvv10 (spin) | 500 | Co36Pb3O57 | 9.505 | 10 | −252823.90429 | 2.505 | 0.0138 |
| Our DFT code | r2scan+rvv10 (spin) | 500 | Co36Pb3O57 | 9.505 | 10 | −252823.90767 | 2.482 | 0.0578 |
| Our DFT code | r2scan+rvv10 (spin) | 500 | Co36Pb3O57 | 9.505 | 10 | −252823.59365 | 2.561 | 0.0153 |
| Our DFT code | r2scan+rvv10 (spin) | 500 | Co36Pb3O57 | 9.505 | 10 | −252823.59670 | 2.582 | 0.0420 |
| Our DFT code | r2scan+rvv10 (spin) | 500 | Co36Pb3O57 | 9.505 | 10 | −252823.22759 | 3.256 | 0.0170 |
| Our DFT code | r2scan+rvv10 (spin) | 500 | Co36Pb3O57 | 9.505 | 10 | −252823.88065 | 3.440 | 0.5688 |
| Our DFT code | r2scan+rvv10 (spin) | 500 | Co36Pb3O57 | 9.505 | 10 | −252823.91639 | 3.359 | 0.0176 |
| Our DFT code | r2scan+rvv10 (spin) | 500 | Pb1Co12O19 | 9.505 | 13 | −84275.63256 | 0.013 | 0.0629 |
| Our DFT code | r2scan+rvv10 (spin) | 500 | Pb1Co12O19 | 9.505 | 44 | −84275.62039 |  |  |
| Our DFT code | r2scan+rvv10 (spin) | 500 | Pb1Co12O19 | 9.505 | 69 | −84275.63298 | 0.013 | 0.0629 |
| Our DFT code | r2scan+rvv10 (spin) | 500 | Co36Pb3O57 | 9.505 | 64 | −252823.91596 | 3.359 | 0.0178 |
| Our DFT code | r2scan+rvv10 (spin) | 500 | Co36Pb3O57 | 9.505 | 64 | −252823.80590 | 2.471 | 0.3679 |
| Our DFT code | r2scan+rvv10 (spin) | 500 | Pb3Co36O57 | 9.505 | 10 | −252826.97187 | −0.101 | 0.0076 |
| Our DFT code | r2scan+rvv10 (spin) | 500 | Pb3Co36O57 | 9.505 | 64 | −252826.97120 | −0.101 | 0.0075 |

Further known sources of error: the choice of spin order or orbital filling.
